# Thermal conductivity of the lattice: Na8Li7Ga7Cu8Br30, polymorph F1

The nominal charges in Na8Li7Ga7Cu8Br30 are Na +1, Li +1, Ga +1, Cu +1 and Br -1.

Thermal conductivity of the lattice of polymorph F1, from three-phonon and isotope scattering in the learned potential (phono3py, relaxation times, with the terms between branches)
Polymorph F1 is an ensemble of orderings, and the values are those of ordering F1-1 (P1, 60 atoms) alone. It stands for 72% of the weight at 300 K, which is its own and that of any other orderings that weren't calculated and are assigned to it. It is periodic, so disorder among the sites isn't included.
| T (K) | Mean over directions (W/(m K)) | Share from coherence between branches |
| --- | --- | --- |
| 100 | 0.390 | 50% |
| 200 | 0.341 | 73% |
| 300 | 0.328 | 82% |
| 600 | 0.311 | 90% |
| 900 | 0.300 | 93% |

At 300 K, in W/(m K)
| Mean | Error bar | Along a | Along b | Along c | Mean with 30 nm grains |
| --- | --- | --- | --- | --- | --- |
| 0.33 | ±0.04 | 0.335 | 0.320 | 0.321 | 0.316 |

Sources of the error bar of F1, added in quadrature
| Source | Arithmetic | Change (W/(m K)) |
| --- | --- | --- |
| Mesh, carried on to an endless one | (0.328 − 0.314)/(∛(64/27) − 1) | 0.042 |
| Range of the constants | 0.316 − 0.314 | 0.002 |

Diffusivity κ/C and effusivity √(κC) of F1, from the mean conductivity and the harmonic heat capacity
| T (K) | κ (W/(m K)) | C (MJ/(m³ K)) | Diffusivity (mm²/s) | Effusivity (W √s/(m² K)) |
| --- | --- | --- | --- | --- |
| 100 | 0.390 | 1.28 | 0.304 | 710 |
| 300 | 0.328 | 1.61 | 0.204 | 730 |
| 600 | 0.311 | 1.65 | 0.189 | 720 |

The modes of F1 at 300 K, with medians weighted by the heat carried as particles
| Median frequency (THz) | Speed (km/s) | Lifetime (ps) | Mean free path (nm) |
| --- | --- | --- | --- |
| 0.5 | 1.38 | 5.4 | 9.1 |

Anharmonicity of F1
| T (K) | Width ÷ frequency, capped at 100%, mean by heat capacity | Heat capacity in overdamped modes | Anharmonic share of the rms force |
| --- | --- | --- | --- |
| 100 | 3.7% | 0.0% | 31% |
| 300 | 11.8% | 0.0% | 48% |
| 600 | 23.7% | 0.0% | 71% |

Limits and warnings
The bar is the mean's alone, and covers the mesh and the range of the third-order constants, but those constants weren't tested against DFT for F1. It doesn't cover the harmonic supercell's size, four-phonon scattering, the shift of frequencies with temperature or defects, which may matter more.
In F1 the modes' widths at 300 K average 12% of their frequencies, counting none as over 100%, and modes wider than their frequency hold 0.0% of the heat capacity. The theory takes the widths to be small, so the value is far rougher than its bar.
For these phonons DFT's structure of F1 was relaxed afresh in the learned potential, which changed it by 1.3% in volume and up to 0.50 Å in an atom's place. The phonons are those of the result, which can differ from the search's structure too.
In F1 48% of the rms force at 300 K isn't harmonic, so its values at that temperature and above are rough.
No separate long-range electric term is added to the phonons, so the splitting of longitudinal from transverse optical modes is missing at Γ and rough near it.
The values are for a perfect crystal, and assume that the phase survives at each temperature.

Wall time and hardware
The test of anharmonicity, the third-order constants and phono3py's three runs, in the learned potential, for F1 (60 atoms in the cell): 1,871 s on one H100 and 20 CPU cores, both shared with up to five other calculations.






Further known sources of error: the Lorentzian lines, which overstate the terms between branches.